# Phonons of HfMo2 in DFT: Hf8GaMo4

Calculated with VASP (r²SCAN+rVV10) and phonopy.

## The displacements

| Run | Atom | Displacement (Å) | Energy above the undisplaced cell (meV) | Restoring force over displacement (eV/Å²) | Electronic steps |
| --- | --- | --- | --- | --- | --- |
| 1 | Mo 1 | 0.0000 0.0141 0.0141 | 3.20 | 15.934 | 14 |
| 2 | Hf 33 | 0.0000 0.0141 0.0141 | 2.03 | 10.152 | 15 |
| 3 | Mo 1 | 0.0000 −0.0141 −0.0141 | 3.20 | 15.842 | 15 |
| 4 | Hf 33 | 0.0000 −0.0141 −0.0141 | 2.03 | 10.129 | 14 |

## The run that the report quotes

```
DAV:   8    -0.162070508326E+04   -0.21190E-02   -0.28141E-02 11832   0.577E-01    0.483E-01
DAV:   9    -0.162070420469E+04    0.87857E-03   -0.80024E-03 11864   0.430E-01    0.193E-01
DAV:  10    -0.162070405553E+04    0.14916E-03   -0.26424E-03 11440   0.214E-01    0.302E-01
DAV:  11    -0.162070406608E+04   -0.10548E-04   -0.74617E-04 11448   0.794E-02    0.186E-01
DAV:  12    -0.162070405590E+04    0.10177E-04   -0.14180E-04 10656   0.474E-02    0.659E-02
DAV:  13    -0.162070406113E+04   -0.52263E-05   -0.44997E-05  9752   0.318E-02    0.229E-02
DAV:  14    -0.162070406008E+04    0.10510E-05   -0.11221E-05  7360   0.165E-02
   1 F= -.16207041E+04 E0= -.16206352E+04  d E =-.137621E+00
```

```
  FREE ENERGIE OF THE ION-ELECTRON SYSTEM (eV)
  ---------------------------------------------------
  free  energy   TOTEN  =     -1620.70406008 eV

  energy  without entropy=    -1620.56643889  energy(sigma->0) =    -1620.63524948
 POSITION                                       TOTAL-FORCE (eV/Angst)
 -----------------------------------------------------------------------------------
      4.70386      4.71801      4.71801        -0.041500     -0.225341     -0.225341
      4.70386      8.46695      8.46695        -0.000150     -0.022259     -0.022259
      8.46695      4.70386      8.46695        -0.011199      0.000498     -0.012891
      8.46695      8.46695     12.23005        -0.001526     -0.000934      0.001629
      8.46695      8.46695      4.70386        -0.011199     -0.012891      0.000498
      8.46695     12.23005      8.46695        -0.001526      0.001629     -0.000934
     12.23005      8.46695      8.46695         0.002128     -0.003191     -0.003191
     12.23005     12.23005     12.23005         0.001000      0.004657      0.004657
      4.70386      2.82232      2.82232        -0.011532      0.065032      0.065032
      4.70386      6.58541      6.58541        -0.011057      0.067954      0.067954
      8.46695      2.82232      6.58541         0.000500     -0.000443     -0.000933
      8.46695      6.58541     10.34850         0.000347     -0.000553     -0.000456
      8.46695      6.58541      2.82232         0.000500     -0.000933     -0.000443
      8.46695     10.34850      6.58541         0.000347     -0.000456     -0.000553
     12.23005      6.58541      6.58541         0.000341     -0.000516     -0.000516
     12.23005     10.34850     10.34850         0.000121      0.000194      0.000194
      2.82232      4.70386      2.82232         0.037023     -0.003929      0.040097
      2.82232      8.46695      6.58541        -0.004495      0.007617      0.002685
      6.58541      4.70386      6.58541         0.038763     -0.003064      0.041517
      6.58541      8.46695     10.34850        -0.004740      0.007444      0.002833
      6.58541      8.46695      2.82232        -0.000254      0.002755     -0.001281
      6.58541     12.23005      6.58541        -0.000393     -0.003236      0.000259
     10.34850      8.46695      6.58541        -0.000700      0.003051     -0.001305
     10.34850     12.23005     10.34850        -0.000619     -0.003113      0.001026
      2.82232      2.82232      4.70386         0.037023      0.040097     -0.003929
      2.82232      6.58541      8.46695        -0.004495      0.002685      0.007617
      6.58541      2.82232      8.46695        -0.000254     -0.001281      0.002755
      6.58541      6.58541     12.23005        -0.000393      0.000259     -0.003236
      6.58541      6.58541      4.70386         0.038763      0.041517     -0.003064
      6.58541     10.34850      8.46695        -0.004740      0.002833      0.007444
     10.34850      6.58541      8.46695        -0.000700     -0.001305      0.003051
     10.34850     10.34850     12.23005        -0.000619      0.001026     -0.003113
      0.00000      0.00000      0.00000        -0.000903      0.001607      0.001607
      0.00000      3.76309      3.76309         0.001439     -0.001990     -0.001990
      3.76309      0.00000      3.76309         0.001215      0.003796     -0.001552
      3.76309      3.76309      7.52618        -0.007626     -0.003930      0.013968
      3.76309      3.76309      0.00000         0.001215     -0.001552      0.003796
      3.76309      7.52618      3.76309        -0.007626      0.013968     -0.003930
      7.52618      3.76309      3.76309        -0.014193      0.003606      0.003606
      7.52618      7.52618      7.52618         0.003865      0.001468      0.001468
      1.88155      1.88155      1.88155         0.003836      0.002000      0.002000
      1.88155      5.64464      5.64464        -0.015215      0.003479      0.003479
      5.64464      1.88155      5.64464        -0.007679      0.013207     -0.002611
      5.64464      5.64464      9.40773         0.001365     -0.002031      0.003962
      5.64464      5.64464      1.88155        -0.007679     -0.002611      0.013207
      5.64464      9.40773      5.64464         0.001365      0.003962     -0.002031
      9.40773      5.64464      5.64464         0.001671     -0.002099     -0.002099
      9.40773      9.40773      9.40773         0.000181      0.001315      0.001315
 -----------------------------------------------------------------------------------
    total drift:                               -0.001002     -0.000922     -0.000922
```

## Frequencies at the wave vectors that the supercell holds, in THz

(0.500, 0.500, 0.500): 2.57 2.57 3.26 3.26 3.80 3.88 4.35 4.35 5.69 5.70 5.70 5.87 5.93 5.93 6.05 7.22 7.22 9.30

(0.500, 0.000, 0.500): 3.22 3.22 3.33 3.33 3.44 3.44 4.24 4.24 5.21 5.21 5.41 5.41 5.90 5.90 6.06 6.06 8.22 8.22
